# Infrared spectrum and reflectivity: NaZn2AsSe, polymorph F2-1

The nominal charges in NaZn2AsSe are Na +1, Zn +2, As -3 and Se -2.

Settings, polymorph F2-1 of NaZn2AsSe
Our DFT code, 500 eV, 0 K, no spin or spin–orbit coupling; structure and forces: r²SCAN+rVV10; field response: r²SCAN
error bars cover: for a frequency the k-mesh, cutoff, step and force noise, and for strengths the field's k-mesh; never the functional's error or temperature
not calculated: line widths, overtones, free carriers

Strongest infrared lines, then the highest, polymorph F2-1 of NaZn2AsSe (87 allowed)
cm⁻¹         symmetry  km/mol per formula unit  share  kinetic energy; motion
166.8 ± 0.1  A′        193                      20%    Na 79%
148.7        A′        63.9                     7%     Se 49%, Zn 41%
148.7        A″        59.0                     6%     Se 49%, Zn 41%
148.8        A″        55.3                     6%     Se 49%, Zn 41%
148.7        A′        50.2                     5%     Se 49%, Zn 40%
278.8 ± 0.6  A′        25.3                     3%     Zn 52%, As 48%; stretches Zn–As
278.8        A″        25.5                     3%     Zn 52%, As 48%; stretches Zn–As
266.2        A″        24.4                     3%     Zn 52%, As 48%; stretches Zn–As
whole strength: 957 ± 22 km/mol per formula unit, unsettled on its k-mesh (the bar is from the program's estimate for the Born charges)
widest bands in which a diagonal entry of the undamped permittivity is negative (a weak mode's narrow break can end one,
  so the unbroken band may be wider): 156–179 cm⁻¹ along x and y; 167–198 cm⁻¹ along z (any weak mode's break ends a band here, so the whole band can be wider)
highest longitudinal mode: 288 cm⁻¹ (34.7 µm)
